# Phonons of Al2O3 in DFT: KGdAl8O14

Calculated with VASP (r²SCAN+rVV10) and phonopy.

## The displacements

| Run | Atom | Displacement (Å) | Energy above the undisplaced cell (meV) | Restoring force over displacement (eV/Å²) | Electronic steps |
| --- | --- | --- | --- | --- | --- |
| 1 | Al 1 | 0.0000 −0.0107 0.0169 | 4.47 | 20.978 | 11 |
| 2 | O 33 | 0.0100 0.0173 0.0000 | 4.47 | 19.931 | 11 |
| 3 | O 33 | 0.0000 −0.0107 0.0169 | 5.02 | 24.269 | 11 |
| 4 | Al 1 | 0.0000 0.0107 −0.0169 | 4.20 | 20.809 | 11 |
| 5 | O 33 | −0.0100 −0.0173 0.0000 | 3.97 | 20.633 | 11 |
| 6 | O 33 | 0.0000 0.0107 −0.0169 | 5.02 | 24.268 | 11 |

## The run that the report quotes

```
DAV:   5    -0.760440485731E+03   -0.12819E-02   -0.59616E-03   776   0.279E-01    0.116E-01
DAV:   6    -0.760440519128E+03   -0.33397E-04   -0.34344E-04   832   0.668E-02    0.135E-01
DAV:   7    -0.760440831224E+03   -0.31210E-03   -0.26343E-05   816   0.203E-02    0.255E-02
DAV:   8    -0.760440809838E+03    0.21386E-04   -0.21411E-05   808   0.203E-02    0.206E-02
DAV:   9    -0.760440824377E+03   -0.14539E-04   -0.19162E-06   424   0.976E-03    0.747E-03
DAV:  10    -0.760440830298E+03   -0.59208E-05   -0.18735E-06   408   0.686E-03    0.243E-03
DAV:  11    -0.760440831052E+03   -0.75408E-06   -0.63689E-07   408   0.415E-03
   1 F= -.76044083E+03 E0= -.76044083E+03  d E =-.122741E-13
```

```
  FREE ENERGIE OF THE ION-ELECTRON SYSTEM (eV)
  ---------------------------------------------------
  free  energy   TOTEN  =      -760.44083105 eV

  energy  without entropy=     -760.44083105  energy(sigma->0) =     -760.44083105
 POSITION                                       TOTAL-FORCE (eV/Angst)
 -----------------------------------------------------------------------------------
      0.91999      1.36035      1.09704        -0.025465      0.326371     -0.367753
      3.29474      5.48425      1.08015        -0.034319     -0.003997     -0.001894
     -1.45476      5.48425      1.08015        -0.026355     -0.003997     -0.001887
      0.91999      9.59744      1.08015        -0.030315      0.003551     -0.002423
      0.91999     -1.37106      5.40075        -0.030414     -0.012361      0.017895
      3.29474      2.74213      5.40075        -0.027409      0.002898      0.004587
     -1.45476      2.74213      5.40075        -0.033298      0.002895      0.004657
      0.91999      6.85532      5.40075        -0.030357     -0.001448      0.002269
      1.64737      2.85333      3.24045        -0.006579     -0.004964      0.011071
      4.02212      6.96652      3.24045        -0.021890     -0.033508      0.003472
     -0.72738      6.96652      3.24045        -0.011591     -0.029175      0.000448
      1.64737     11.07971      3.24045        -0.016467     -0.024570     -0.000287
      1.64737      0.11120      7.56105        -0.016499     -0.031845      0.002053
      4.02212      4.22439      7.56105         0.011003     -0.022146      0.026203
     -0.72738      4.22439      7.56105        -0.020106     -0.022932      0.001071
      1.64737      8.33758      7.56105        -0.013950     -0.025787     -0.001892
     -1.64737      2.63092      1.08015         0.025343      0.026033     -0.008790
      0.72738      6.74411      1.08015         0.016772      0.019697     -0.002221
     -4.02212      6.74411      1.08015         0.012656      0.002072     -0.008175
     -1.64737     10.85730      1.08015        -0.014611      0.017550     -0.012328
     -1.64737     -0.11120      5.40075         0.012888      0.023569      0.005579
      0.72738      4.00199      5.40075         0.014029      0.028826      0.003532
     -4.02212      4.00199      5.40075         0.014281      0.029251      0.007997
     -1.64737      8.11518      5.40075         0.017975      0.025195      0.006876
      0.72738      4.22439      1.08015         0.017627     -0.050192     -0.008041
      3.10213      8.33758      1.08015         0.005342     -0.026090     -0.008930
     -1.64737      8.33758      1.08015         0.044557     -0.034402     -0.012860
      0.72738     12.45077      1.08015         0.013586     -0.032763     -0.002298
      0.72738      1.48226      5.40075         0.016033     -0.023024      0.007983
      3.10213      5.59545      5.40075         0.017420     -0.028811      0.005479
     -1.64737      5.59545      5.40075         0.012467     -0.027230      0.006721
      0.72738      9.70864      5.40075         0.016316     -0.023509      0.003482
     -0.72738      1.25986      3.24045        -0.042130      0.030429      0.026883
      1.64737      5.37305      3.24045        -0.016409      0.026584     -0.001796
     -3.10213      5.37305      3.24045        -0.013849      0.020432      0.002109
     -0.72738      9.48624      3.24045        -0.010207      0.029505      0.001128
     -0.72738     -1.48226      7.56105        -0.008577      0.018964      0.003559
      1.64737      2.63092      7.56105        -0.013887      0.027847     -0.000152
     -3.10213      2.63092      7.56105        -0.023763      0.047387      0.011429
     -0.72738      6.74411      7.56105        -0.018704      0.023223      0.000585
     -0.91999      4.11319      3.24045         0.030655      0.002039     -0.001740
      1.45476      8.22638      3.24045         0.028096     -0.000806      0.000325
     -3.29474      8.22638      3.24045         0.048856     -0.046470      0.065595
     -0.91999     12.33957      3.24045         0.031900     -0.000564     -0.000685
     -0.91999      1.37106      7.56105         0.028755     -0.000524     -0.000664
      1.45476      5.48425      7.56105         0.032580     -0.000841      0.000397
     -3.29474      5.48425      7.56105         0.012683     -0.044826      0.063007
     -0.91999      9.59744      7.56105         0.030057      0.002056     -0.001714
      0.00000      2.74213      4.08016         0.002160     -0.012859     -0.017263
      2.37475      6.85532      4.08016         0.003322      0.003748     -0.013115
     -2.37475      6.85532      4.08016        -0.010654      0.017535     -0.021555
      0.00000     10.96850      4.08016        -0.001620     -0.003416     -0.012783
      0.00000      0.00000      8.40076        -0.003478      0.009541     -0.009233
      2.37475      4.11319      8.40076        -0.010167     -0.006094      0.000181
     -2.37475      4.11319      8.40076         0.017242     -0.032590      0.024632
      0.00000      8.22638      8.40076         0.003693      0.006108     -0.000928
     -0.00000      5.48425      2.40074        -0.003726      0.006119      0.016007
      2.37475      9.59744      2.40074         0.010134     -0.006102      0.017297
     -2.37475      9.59744      2.40074        -0.014063     -0.032853      0.044695
     -0.00000     13.71063      2.40074         0.003466      0.009624      0.007733
     -0.00000      2.74213      6.72134         0.001599     -0.003453      0.004043
      2.37475      6.85532      6.72134        -0.003339      0.003744      0.003740
     -2.37475      6.85532      6.72134         0.010405      0.017347     -0.004674
     -0.00000     10.96850      6.72134        -0.002309     -0.012736     -0.000449
      0.00000      0.00000      1.91986        -0.035196     -0.085229      0.068198
      2.37475      4.11319      1.91986         0.003854      0.003411      0.005734
     -2.37475      4.11319      1.91986        -0.002483      0.004202     -0.003538
      0.00000      8.22638      1.91986        -0.005780     -0.000231     -0.007697
      0.00000     -2.74213      6.24046        -0.009293      0.006888     -0.028734
      2.37475      1.37106      6.24046        -0.002055     -0.001238     -0.014712
     -2.37475      1.37106      6.24046         0.004058     -0.004754     -0.015140
      0.00000      5.48425      6.24046         0.002319     -0.000105     -0.012470
     -0.00000      2.74213      0.24044         0.027233     -0.074121      0.078965
      2.37475      6.85532      0.24044         0.002490      0.004092      0.013200
     -2.37475      6.85532      0.24044        -0.003868      0.003191      0.022572
     -0.00000     10.96850      0.24044         0.005954     -0.000211      0.009017
     -0.00000      0.00000      4.56104         0.009596      0.006839     -0.012048
      2.37475      4.11319      4.56104        -0.003965     -0.004654      0.001810
     -2.37475      4.11319      4.56104         0.002072     -0.001178      0.002207
     -0.00000      8.22638      4.56104        -0.002325     -0.000157      0.004444
 -----------------------------------------------------------------------------------
    total drift:                                0.000078      0.000065      0.000034
```

## Frequencies at the wave vectors that the supercell holds, in THz

(0.000, 0.500, 0.500): 6.75 7.90 8.57 9.30 10.11 10.61 10.85 11.03 11.19 11.77 11.94 13.20 13.34 13.68 14.50 14.77 15.06 16.54 16.85 17.14 18.64 19.01 19.29 20.16 20.22 21.59 22.90 23.18 23.35 24.68

(0.000, 0.000, 0.500): 6.84 6.84 6.84 6.84 9.92 9.92 12.13 12.13 12.87 12.87 12.87 12.87 15.51 15.51 15.51 15.51 16.35 16.35 16.37 16.37 16.37 16.37 20.33 20.33 21.24 21.24 21.24 21.24 25.39 25.39

(0.000, 0.500, 0.000): 7.07 7.07 7.53 7.53 9.54 9.54 11.39 11.39 12.38 12.38 13.47 13.47 13.95 13.95 15.18 15.18 16.02 16.02 16.57 16.57 17.82 17.82 19.16 19.16 20.14 20.14 23.00 23.00 25.17 25.17
